# Thermodynamic integration for S4: Sn2B2OF8

Its self-consistent runs, the preliminary ones and those for corrections included. Energies and band edges depend on the cutoff and k-points, and different programs and functionals share no zero
| Program | Functional | Cutoff (eV) | Cell | Å³/atom | k-points | Energy (eV) | Pressure (GPa) | Largest force (eV/Å) |
| --- | --- | --- | --- | --- | --- | --- | --- | --- |
| VASP | r2scan+rvv10 | 600 | Sn4B4O2F16 | 12.649 | 16 | −254.34913 | −0.049 | 0.0291 |
| VASP | r2scan+rvv10 | 600 | Sn8B8O4F32 | 15.614 | 4 | −497.94110 | −0.474 | 5.2105 |
| VASP | r2scan+rvv10 | 600 | Sn8B8O4F32 | 14.385 | 4 | −500.56716 | −1.259 | 4.1764 |
| VASP | r2scan+rvv10 | 600 | Sn8B8O4F32 | 23.144 | 4 | −489.66849 | −1.660 | 6.7038 |
| VASP | r2scan+rvv10 | 600 | Sn8B8O4F32 | 12.466 | 4 | −506.94832 | −0.370 | 2.3264 |
| VASP | r2scan+rvv10 | 600 | Sn8B8O4F32 | 22.204 | 4 | −491.55742 | −1.880 | 5.0230 |
| VASP | r2scan+rvv10 | 600 | Sn8B8O4F32 | 19.243 | 4 | −492.72389 | 0.703 | 7.5898 |
| VASP | r2scan+rvv10 | 600 | Sn8B8O4F32 | 14.069 | 4 | −501.21184 | −2.164 | 4.3635 |
| VASP | r2scan+rvv10 | 600 | Sn8B8O4F32 | 13.131 | 4 | −503.10398 | −0.004 | 4.0023 |
| VASP | r2scan+rvv10 | 600 | Sn8B8O4F32 | 18.252 | 4 | −492.47845 | −0.514 | 6.8244 |
| VASP | r2scan+rvv10 | 600 | Sn8B8O4F32 | 13.499 | 4 | −503.34438 | −1.687 | 3.3365 |
| VASP | r2scan+rvv10 | 600 | Sn8B8O4F32 | 13.265 | 4 | −506.53136 | −0.292 | 2.6306 |
| VASP | r2scan+rvv10 | 600 | Sn8B8O4F32 | 13.735 | 4 | −504.73182 | 2.078 | 4.2414 |
| VASP | r2scan+rvv10 | 600 | Sn8B8O4F32 | 22.787 | 4 | −487.63226 | −0.418 | 5.7075 |
